# The study of a defect in HSE06 for F2-1: K3AgSe2O6

Its self-consistent runs, the preliminary ones and those for corrections included. Energies and band edges depend on the cutoff and k-points, and different programs and functionals share no zero. A gap that is reported also takes in k-points off these meshes
| Program | Functional | Cutoff (eV) | Cell | Å³/atom | k-points | Energy (eV) | Band edges on its mesh (eV) | Pressure (GPa) | Largest force (eV/Å) |
| --- | --- | --- | --- | --- | --- | --- | --- | --- | --- |
| Our DFT code | r2scan+rvv10 | 500 | K9Ag3Se6O18 | 17.364 | 10 | −79773.88256 | 5.3920 8.6098 | −0.215 | 0.1625 |
| Our DFT code | r2scan+rvv10 | 500 | K9Ag3Se6O18 | 17.355 | 10 | −79773.88545 | 5.4033 8.6214 | 0.008 | 0.0041 |
| Our DFT code | r2scan+rvv10 | 500 | K9Ag3Se6O18 | 17.355 | 38 | −79773.88545 | 5.4054 8.6458 | 0.008 | 0.0041 |
| Our DFT code | r2scan (the frozen core as stored) | 500 | K9Ag3Se6O18 | 17.355 | 10 | −79798.75089 | 5.4186 8.6745 | 0.919 | 0.0793 |
| Our DFT code | r2scan (the frozen core as stored) | 500 | K9Ag3Se6O18 | 17.355 | 38 | −79798.75088 | 5.4206 8.6984 | 0.919 | 0.0793 |
| Our DFT code | r2scan (the frozen core as stored) | 500 | K9Ag3Se6O18 | 17.355 | 38 | −79798.75088 | 5.4206 8.6984 |  |  |
| Our DFT code | hse06 (the frozen core as stored) | 500 | K9Ag3Se6O18 | 17.355 | 5 | −79660.75501 | 4.6496 9.1010 |  |  |
| Our DFT code | r2scan (the frozen core as stored) | 500 | K9Ag3Se6O18 | 17.355 | 18 | −79798.75091 | 5.4186 8.6745 | 0.919 | 0.0793 |
| VASP | r2scan | 420 | K9Ag3Se6O18 | 17.355 | 18 | −359.36718 |  | 0.615 | 0.2655 |
| VASP | r2scan+rvv10 | 420 | K9Ag3Se6O18 | 17.355 | 18 | −351.76283 |  | −0.241 | 0.3347 |
| Our DFT code | r2scan | 500 | K9Ag3Se6O18 | 17.355 | 10 | −79798.72387 | 5.4219 8.6776 | 0.948 | 0.0687 |
| Our DFT code | r2scan | 500 | K9Ag3Se6O18 | 17.355 | 38 | −79798.72387 | 5.4240 8.7015 | 0.948 | 0.0687 |
| Our DFT code | r2scan | 500 | K9Ag3Se6O18 | 17.355 | 10 | −79798.72387 | 5.4219 8.6776 |  |  |

Its other runs
| Program | Run | Functional | Cutoff or basis | Atoms | k-mesh | Charge | Energy (eV) | Levels round the gap (eV) |
| --- | --- | --- | --- | --- | --- | --- | --- | --- |
| VASP | supercell | pbesol | 300 eV | 108 | one point |  | −540.80590 | 0.168 0.315 3.117 3.259 |
| VASP | supercell | pbesol | 300 eV | 107 | one point | -1 | −536.76602 | 0.293 0.358 3.141 3.301 |
| VASP | supercell | pbesol | 300 eV | 107 | one point | -1 | −536.74900 | 0.181 0.225 3.100 3.221 |
| VASP | supercell | pbesol | 300 eV | 107 | one point | +1 | −536.84677 | −0.245 −0.126 −0.086 2.892 |
| VASP | supercell | pbesol | 300 eV | 107 | one point | +1 | −536.82442 | −0.247 −0.144 −0.100 2.880 |
| VASP | supercell | pbesol | 300 eV | 107 | one point | +1 | −535.58200 | −0.162 −0.094 1.345 2.602 |
| VASP | supercell | pbesol | 300 eV | 107 | one point |  | −536.90250 | −0.052 −0.021 2.964 3.091; −0.084 0.034 0.079 2.988 |
| VASP | supercell | pbesol | 300 eV | 107 | one point |  | −536.89766 | −0.058 −0.014 2.964 3.081; −0.072 0.028 0.085 2.990 |
| VASP | supercell | pbesol | 300 eV | 107 | one point |  | −536.90257 | −0.053 −0.020 2.963 3.087; −0.084 0.036 0.078 2.987 |
| VASP | supercell | r2scan+rvv10 | 420 eV | 108 | one point |  | −1055.37116 | −0.252 −0.178 3.110 3.298 |
| VASP | supercell | r2scan+rvv10 | 420 eV | 107 | one point | -1 | −1033.58391 | −0.272 −0.218 3.110 3.283 |
| VASP | supercell | r2scan+rvv10 | 420 eV | 107 | one point | +1 | −1031.38302 | −0.553 −0.485 1.395 2.696 |
| VASP | supercell distorted for a carrier | pbesol | 300 eV | 107 | one point | -1 | −536.26433 | 0.286 1.119 3.060 3.294 |
| VASP | supercell distorted for a carrier | r2scan+rvv10 | 420 eV | 107 | one point | -1 | −1033.01197 | −0.066 0.870 3.084 3.376 |
| VASP | supercell | pbesol | 300 eV | 107 | one point | -1 | −536.75750 | 0.184 0.220 3.084 3.212 |
| VASP | supercell | pbesol | 300 eV | 108 | one point |  | −540.79899 | 0.166 0.300 3.102 3.245 |
| VASP | supercell | hse06 | 420 eV | 107 | one point | -1 | −643.27030 | −1.045 −0.932 3.513 3.684 |
| VASP | supercell | hse06 | 420 eV | 108 | one point |  | −646.75013 | −0.973 −0.941 3.509 3.692 |
| VASP | supercell | hse06 | 420 eV | 107 | one point |  | −642.65098 | −1.204 −1.125 3.409 3.536; −1.197 −1.122 −0.164 3.421 |
